# Thermal expansion and heat capacity: Nb5Ag3Cl28, polymorph S4

The nominal charges in Nb5Ag3Cl28 are Nb +5, Ag +1 and Cl -1.

Thermal expansion and heat capacity of polymorph S4, from harmonic phonons in the learned potential
| At 300 K | Value | Error bar | The bar covers |
| --- | --- | --- | --- |
| Volume expansion, first order (10⁻⁶/K) | 149.4 | ±3.5 | supercell, mesh and strain; the two theories |
| Volume expansion, quasi-harmonic over volume (10⁻⁶/K) | 152.7 | ±16.1 | the two theories; the fit's range |
| Grüneisen parameter, αBV/Cv | 1.39 | ±0.03 | supercell, mesh and strain; the two theories |
| Cp (J/(K mol of atoms)) | 24.48 | ±0.08 | supercell, mesh and strain; the expansion's bar |
| Vibrational entropy (J/(K mol of atoms)) | 37.41 | ±0.01 | supercell, mesh and strain |
| Static bulk modulus (GPa) | 14.1 | ±0.1 | supercell, mesh and strain |
| Bulk modulus, quasi-harmonic over volume (GPa) | 10.4 | ±0.7 | the fit's range |
| Cp (J/(g K)) | 0.495 | ±0.002 | supercell, mesh and strain; the expansion's bar |
| Debye temperature of the hot limit, from the mean square frequency (K) | 396 | not calculated | nothing |

Linear expansion of S4 at 300 K, to first order (10⁻⁶/K)
| Run | Along a | Along b | Along c | Least principal value | Middle | Greatest |
| --- | --- | --- | --- | --- | --- | --- |
| Main | 52.1 | 73.1 | 39.8 | 21.4 | 40.5 | 87.4 |
| Repeated with other settings | 49.8 | 69.9 | 39.7 | 24.0 | 43.7 | 80.7 |

Against temperature
| T (K) | Volume expansion, first order (10⁻⁶/K) | Volume expansion, quasi-harmonic over volume (10⁻⁶/K) | Cp, first order (J/(g K)) | Bulk modulus, quasi-harmonic over volume (GPa) |
| --- | --- | --- | --- | --- |
| 100 | 133.0 | 124.5 | 0.325 | 12.7 |
| 200 | 146.1 | 143.7 | 0.446 | 11.6 |
| 300 | 149.4 | 152.7 | 0.495 | 10.4 |

Sources of the error bar on the first-order volume expansion of S4, added in quadrature
| Source | Arithmetic | Change (10⁻⁶/K) |
| --- | --- | --- |
| supercell, mesh and strain | 148.44 − 149.36 | −0.92 |
| the two theories | 152.72 − 149.36 | 3.36 |

Limits and warnings
No bar covers anharmonicity beyond the quasi-harmonic level or the functional's error.
With the force constants interpolated between the supercell's own wave vectors, S4 has imaginary modes down to 0.21i THz, which are left out of any sum that meets them. At q = (1/8, 1/16, −1/16) in the conventional cell's reciprocal axes, interpolation gives 0.21i THz, and a supercell that holds that wave vector gives 0.23 THz. So that mode is an artefact of the interpolation.
In S4 57% of the rms force at 600 K isn't harmonic, so its values at that temperature and above are rough.
For Ag in S4 67% of the rms force isn't harmonic at 300 K, so that element's motion is rough from there.
No separate long-range electric term is added to the phonons, so the splitting of longitudinal from transverse optical modes is missing at Γ and rough near it.
Values above room temperature assume that the phase survives.

Wall time and hardware
The relaxation and the phonons at rest, under strain and at each volume, with their tests, in the learned potential, for S4 (36 atoms in the cell): 63 s on one H100 and 20 CPU cores, both shared with up to five other calculations.
